# A pull to the peak of the stress for S8: In4TeCl16

Its self-consistent runs, the preliminary ones and those for corrections included. Energies and band edges depend on the cutoff and k-points, and different programs and functionals share no zero. A gap that is reported also takes in k-points off these meshes
| Program | Functional | Cutoff (eV) | Cell | Å³/atom | k-points | Energy (eV) | Band edges on its mesh (eV) | Pressure (GPa) | Largest force (eV/Å) |
| --- | --- | --- | --- | --- | --- | --- | --- | --- | --- |
| Our DFT code | r2scan+rvv10 | 500 | In8Te2Cl32 | 30.026 | 6 | −93568.44368 | 1.3574 4.7645 | 0.000 | 0.0015 |
| Our DFT code | r2scan+rvv10 | 500 | In8Te2Cl32 | 30.026 | 13 | −93568.44367 | 1.3574 4.7194 | 0.000 | 0.0015 |
| Our DFT code | r2scan+rvv10 | 500 | In8Te2Cl32 | 30.157 | 6 | −93568.43641 | 1.3144 4.7412 | 0.017 | 0.0008 |
| Our DFT code | r2scan+rvv10 | 500 | In8Te2Cl32 | 30.491 | 6 | −93568.43186 | 1.2165 4.6482 | −0.141 | 0.0008 |
| Our DFT code | r2scan+rvv10 | 500 | In8Te2Cl32 | 30.424 | 6 | −93568.43131 | 1.2165 4.6511 | −0.119 | 0.0009 |
| Our DFT code | r2scan+rvv10 | 500 | In8Te2Cl32 | 30.155 | 6 | −93568.43484 | 1.3148 4.7422 | 0.014 | 0.0007 |
| Our DFT code | r2scan+rvv10 | 500 | In8Te2Cl32 | 30.286 | 6 | −93568.43805 | 1.2731 4.7025 | −0.048 | 0.0008 |
| Our DFT code | r2scan+rvv10 | 500 | In8Te2Cl32 | 31.061 | 6 | −93568.36631 | 1.0328 4.5188 | −0.133 | 0.0010 |
| Our DFT code | r2scan+rvv10 | 500 | In8Te2Cl32 | 31.089 | 6 | −93568.36661 | 1.0241 4.5102 | −0.146 | 0.0004 |
| Our DFT code | r2scan+rvv10 | 500 | In8Te2Cl32 | 31.088 | 6 | −93568.36664 | 1.0246 4.5109 | −0.146 | 0.0009 |
| Our DFT code | r2scan+rvv10 | 500 | In8Te2Cl32 | 32.146 | 6 | −93568.19988 | 0.7238 4.2557 | −0.172 | 0.0002 |
| Our DFT code | r2scan+rvv10 | 500 | In8Te2Cl32 | 32.193 | 6 | −93568.20168 | 0.7107 4.2434 | −0.196 | 0.0002 |
| Our DFT code | r2scan+rvv10 | 500 | In8Te2Cl32 | 32.188 | 6 | −93568.20255 | 0.7115 4.2446 | −0.197 | 0.0011 |
| Our DFT code | r2scan+rvv10 | 500 | In8Te2Cl32 | 32.118 | 6 | −93568.23046 | 0.7218 4.2484 | −0.225 | 0.0013 |
| Our DFT code | r2scan+rvv10 | 500 | In8Te2Cl32 | 31.991 | 6 | −93568.26390 | 0.7568 4.2796 | −0.248 | 0.0011 |
| Our DFT code | r2scan+rvv10 | 500 | In8Te2Cl32 | 31.739 | 6 | −93568.28593 | 0.8352 4.3426 | −0.214 | 0.0008 |
| Our DFT code | r2scan+rvv10 | 500 | In8Te2Cl32 | 31.543 | 6 | −93568.29394 | 0.8973 4.3919 | −0.169 | 0.0009 |
| Our DFT code | r2scan+rvv10 | 500 | In8Te2Cl32 | 31.207 | 6 | −93568.31198 | 1.0010 4.4725 | −0.113 | 0.0016 |
| Our DFT code | r2scan+rvv10 | 500 | In8Te2Cl32 | 30.850 | 6 | −93568.35348 | 1.1061 4.5592 | −0.085 | 0.0004 |
| Our DFT code | r2scan+rvv10 | 500 | In8Te2Cl32 | 30.466 | 6 | −93568.41175 | 1.2208 4.6580 | −0.057 | 0.0008 |
| Our DFT code | r2scan+rvv10 | 500 | In8Te2Cl32 | 30.056 | 6 | −93568.44112 | 1.3519 4.7658 | 0.018 | 0.0009 |
| Our DFT code | r2scan+rvv10 | 500 | In8Te2Cl32 | 30.109 | 6 | −93568.44176 | 1.3335 4.7492 | −0.004 | 0.0010 |
| Our DFT code | r2scan+rvv10 | 500 | In8Te2Cl32 | 30.144 | 6 | −93568.44221 | 1.3202 4.7371 | −0.023 | 0.0010 |
| Our DFT code | r2scan+rvv10 | 500 | In8Te2Cl32 | 33.268 | 6 | −93568.04752 | 0.4290 3.9798 | −0.206 | 0.0001 |
| Our DFT code | r2scan+rvv10 | 500 | In8Te2Cl32 | 33.147 | 6 | −93568.07806 | 0.4571 4.0066 | −0.245 | 0.0013 |
| Our DFT code | r2scan+rvv10 | 500 | In8Te2Cl32 | 32.945 | 6 | −93568.10942 | 0.5094 4.0531 | −0.260 | 0.0005 |
| Our DFT code | r2scan+rvv10 | 500 | In8Te2Cl32 | 32.688 | 6 | −93568.14497 | 0.5776 4.1117 | −0.265 | 0.0004 |
| Our DFT code | r2scan+rvv10 | 500 | In8Te2Cl32 | 32.403 | 6 | −93568.19101 | 0.6515 4.1752 | −0.283 | 0.0002 |
| Our DFT code | r2scan+rvv10 | 500 | In8Te2Cl32 | 32.092 | 6 | −93568.25163 | 0.7314 4.2460 | −0.312 | 0.0011 |
| Our DFT code | r2scan+rvv10 | 500 | In8Te2Cl32 | 31.753 | 6 | −93568.31634 | 0.8219 4.3267 | −0.332 | 0.0005 |
| Our DFT code | r2scan+rvv10 | 500 | In8Te2Cl32 | 31.297 | 6 | −93568.36261 | 0.9563 4.4435 | −0.279 | 0.0012 |
| Our DFT code | r2scan+rvv10 | 500 | In8Te2Cl32 | 31.160 | 6 | −93568.36890 | 1.0012 4.4861 | −0.208 | 0.0004 |
| Our DFT code | r2scan+rvv10 | 500 | In8Te2Cl32 | 30.896 | 6 | −93568.37291 | 1.0842 4.5605 | −0.107 | 0.0015 |
| Our DFT code | r2scan+rvv10 | 500 | In8Te2Cl32 | 30.960 | 6 | −93568.37254 | 1.0634 4.5418 | −0.130 | 0.0010 |
| Our DFT code | r2scan+rvv10 | 500 | In8Te2Cl32 | 31.641 | 6 | −93568.28943 | 0.8641 4.3773 | −0.185 | 0.0003 |
| Our DFT code | r2scan+rvv10 | 500 | In8Te2Cl32 | 31.630 | 6 | −93568.28948 | 0.8671 4.3801 | −0.179 | 0.0015 |
| Our DFT code | r2scan+rvv10 | 500 | In8Te2Cl32 | 32.731 | 6 | −93568.12722 | 0.5629 4.1049 | −0.214 | 0.0002 |
| Our DFT code | r2scan+rvv10 | 500 | In8Te2Cl32 | 32.621 | 6 | −93568.16136 | 0.5892 4.1299 | −0.252 | 0.0015 |
| Our DFT code | r2scan+rvv10 | 500 | In8Te2Cl32 | 32.419 | 6 | −93568.19118 | 0.6456 4.1786 | −0.254 | 0.0009 |
| Our DFT code | r2scan+rvv10 | 500 | In8Te2Cl32 | 32.145 | 6 | −93568.21905 | 0.7250 4.2436 | −0.230 | 0.0012 |
| Our DFT code | r2scan+rvv10 | 500 | In8Te2Cl32 | 31.843 | 6 | −93568.25413 | 0.8107 4.3131 | −0.215 | 0.0003 |
| Our DFT code | r2scan+rvv10 | 500 | In8Te2Cl32 | 31.516 | 6 | −93568.30791 | 0.9005 4.3889 | −0.221 | 0.0008 |
| Our DFT code | r2scan+rvv10 | 500 | In8Te2Cl32 | 31.161 | 6 | −93568.37262 | 0.9999 4.4759 | −0.223 | 0.0004 |
| Our DFT code | r2scan+rvv10 | 500 | In8Te2Cl32 | 30.745 | 6 | −93568.41523 | 1.1259 4.5831 | −0.171 | 0.0012 |
| Our DFT code | r2scan+rvv10 | 500 | In8Te2Cl32 | 30.622 | 6 | −93568.41795 | 1.1661 4.6199 | −0.117 | 0.0009 |
| Our DFT code | r2scan+rvv10 | 500 | In8Te2Cl32 | 30.547 | 6 | −93568.41851 | 1.1900 4.6417 | −0.085 | 0.0005 |
| Our DFT code | r2scan+rvv10 | 500 | In8Te2Cl32 | 31.359 | 6 | −93568.33001 | 0.9446 4.4455 | −0.166 | 0.0009 |
| Our DFT code | r2scan+rvv10 | 500 | In8Te2Cl32 | 31.910 | 6 | −93568.24646 | 0.7887 4.3125 | −0.191 | 0.0016 |
| Our DFT code | r2scan+rvv10 | 500 | In8Te2Cl32 | 31.903 | 6 | −93568.24643 | 0.7904 4.3139 | −0.188 | 0.0007 |
